# A search for the full decomposition for F2-1: K2Na5Li19Cu4Ag2Cl32

Its self-consistent runs, the preliminary ones and those for corrections included. Energies and band edges depend on the cutoff and k-points, and different programs and functionals share no zero
| Program | Functional | Cutoff (eV) | Cell | Å³/atom | k-points | Energy (eV) | Pressure (GPa) | Largest force (eV/Å) |
| --- | --- | --- | --- | --- | --- | --- | --- | --- |
| VASP | r2scan+rvv10 (spin) | 500 | Ag1Cl1 | 21.444 | 10 | −25.80402 |  | 0.0000 |
| VASP | r2scan+rvv10 | 600 | Ag1Cl1 | 20.829 | 8 | −25.82017 | 0.023 | 0.0000 |
| VASP | r2scan+rvv10 | 600 | Ag1Cl1 | 20.829 | 29 | −25.83056 | 0.046 | 0.0000 |
| VASP | r2scan+rvv10 (spin) | 500 | Cl4Cu3 | 20.841 | 8 | −59.62369 |  | 0.0148 |
| VASP | r2scan+rvv10 | 600 | Cl4Cu3 | 20.216 | 12 | −59.58396 | 0.021 | 0.0034 |
| VASP | r2scan+rvv10 (spin) | 500 | Cl4Cu3 | 20.216 | 18 | −59.60940 |  | 0.0207 |
| VASP | r2scan+rvv10 | 500 | Cl4Cu3 | 20.216 | 18 | −59.59872 |  | 0.0183 |
| VASP | r2scan+rvv10 (spin) | 500 | Cl4Cu3 | 20.216 | 18 | −59.60940 |  | 0.0211 |
| VASP | r2scan+rvv10 (spin) | 500 | Cl4Cu3 | 20.216 | 21 | −59.60941 |  | 0.0204 |
| VASP | r2scan+rvv10 (spin) | 600 | Cl4Cu3 | 20.216 | 48 | −59.61349 | 0.201 | 0.0224 |
| VASP | r2scan+rvv10 (spin) | 500 | Li1Cl1 | 16.998 | 10 | −14.03082 |  | 0.0000 |
| VASP | r2scan+rvv10 | 600 | Li1Cl1 | 16.451 | 10 | −14.03993 | −0.006 | 0.0000 |
| VASP | r2scan+rvv10 | 600 | Li1Cl1 | 16.451 | 35 | −14.04104 | 0.012 | 0.0000 |
| VASP | r2scan+rvv10 (spin) | 500 | Na1Cl1 | 21.943 | 10 | −13.30872 |  | 0.0000 |
| VASP | r2scan+rvv10 | 600 | Na1Cl1 | 21.407 | 8 | −13.31157 | 0.001 | 0.0000 |
| VASP | r2scan+rvv10 | 600 | Na1Cl1 | 21.407 | 22 | −13.31332 | 0.087 | 0.0000 |
| VASP | r2scan+rvv10 (spin) | 500 | K4Cu4Cl10 | 24.650 | 6 | −157.99734 |  | 0.1032 |
| VASP | r2scan+rvv10 (spin) | 600 | K4Cu4Cl10 | 24.301 | 9 | −158.03093 | −0.010 | 0.0080 |
| VASP | r2scan+rvv10 | 500 | K4Cu4Cl10 | 24.301 | 13 | −157.82145 |  | 0.0720 |
| VASP | r2scan+rvv10 (spin) | 500 | K4Cu4Cl10 | 24.301 | 13 | −158.04091 |  | 0.0328 |
| VASP | r2scan+rvv10 (spin) | 500 | K4Cu4Cl10 | 24.301 | 18 | −157.96688 |  | 0.1126 |
| VASP | r2scan+rvv10 (spin) | 500 | K4Cu4Cl10 | 24.301 | 13 | −158.04092 |  | 0.0327 |
| VASP | r2scan+rvv10 (spin) | 600 | K4Cu4Cl10 | 24.301 | 32 | −158.05545 | −0.002 | 0.0228 |
| VASP | r2scan+rvv10 (spin) | 500 | Li3Ag1 | 16.414 | 8 | −31.29044 |  | 0.0000 |
| VASP | r2scan+rvv10 | 600 | Li3Ag1 | 16.473 | 10 | −31.33049 | 0.012 | 0.0000 |
| VASP | r2scan+rvv10 | 600 | Li3Ag1 | 16.473 | 72 | −31.31293 | −0.032 | 0.0000 |
| VASP | r2scan+rvv10 (spin) | 500 | Cu4Li2 | 13.216 | 8 | −50.44626 |  | 0.0000 |
| VASP | r2scan+rvv10 | 600 | Cu4Li2 | 13.117 | 10 | −50.51110 | −0.030 | 0.0000 |
| VASP | r2scan+rvv10 (spin) | 500 | Cu4Li2 | 13.117 | 20 | −50.42159 |  | 0.0000 |
| VASP | r2scan+rvv10 | 500 | Cu4Li2 | 13.117 | 20 | −50.42160 |  | 0.0000 |
| VASP | r2scan+rvv10 | 600 | Cu4Li2 | 13.117 | 29 | −50.39688 | 0.189 | 0.0000 |
| VASP | r2scan+rvv10 (spin) | 500 | Na15Li1 | 36.665 | 6 | −53.13489 |  | 0.0160 |
| VASP | r2scan+rvv10 | 600 | Na15Li1 | 36.062 | 6 | −53.17689 | 0.000 | 0.0061 |
| VASP | r2scan+rvv10 | 600 | Na15Li1 | 36.062 | 18 | −53.06638 | 0.036 | 0.0107 |
| VASP | r2scan+rvv10 (spin) | 500 | Li8Ag3 | 16.665 | 12 | −89.71482 |  | 0.0616 |
| VASP | r2scan+rvv10 | 600 | Li8Ag3 | 16.364 | 18 | −89.90105 | 0.060 | 0.0211 |
| VASP | r2scan+rvv10 | 600 | Li8Ag3 | 16.364 | 82 | −89.85486 | −0.091 | 0.0841 |
| VASP | r2scan+rvv10 (spin) | 500 | Cu7Li6 | 13.540 | 8 | −98.34614 |  | 0.0743 |
| VASP | r2scan+rvv10 | 600 | Cu7Li6 | 13.502 | 8 | −98.33070 | 0.014 | 0.0149 |
| VASP | r2scan+rvv10 (spin) | 500 | Cu7Li6 | 13.502 | 28 | −98.37303 |  | 0.0464 |
| VASP | r2scan+rvv10 | 500 | Cu7Li6 | 13.502 | 28 | −98.37304 |  | 0.0467 |
| VASP | r2scan+rvv10 | 600 | Cu7Li6 | 13.502 | 35 | −98.32835 | 0.060 | 0.0462 |
| VASP | r2scan+rvv10 (spin) | 500 | Li1Cu15 | 11.472 | 9 | −162.29199 |  | 0.0247 |
| VASP | r2scan+rvv10 | 600 | Li1Cu15 | 11.333 | 9 | −162.22382 | 0.108 | 0.0017 |
| VASP | r2scan+rvv10 (spin) | 500 | Li1Cu15 | 11.333 | 24 | −162.35590 |  | 0.0538 |
| VASP | r2scan+rvv10 | 500 | Li1Cu15 | 11.333 | 24 | −162.35589 |  | 0.0540 |
| VASP | r2scan+rvv10 | 600 | Li1Cu15 | 11.333 | 39 | −162.23062 | −0.338 | 0.0345 |
